# The sliding calculation for S326: Cr2SnCl10

Its self-consistent runs. VASP's pressures are less well converged than its energies
| Program | Functional | Cutoff (eV) | Cell | Å³/atom | k-points | Energy (eV) | Pressure (GPa) | Largest force (eV/Å) |
| --- | --- | --- | --- | --- | --- | --- | --- | --- |
| VASP | r2scan+rvv10 (spin) | 600 | Cr2Sn1Cl10 | 23.639 | 31 | −132.99276 | 0.107 | 0.0089 |
| VASP | r2scan+rvv10 (spin) | 600 | Cr2Sn1Cl10 | 23.762 | 31 | −132.91789 | 0.170 | 0.1114 |
| VASP | r2scan+rvv10 (spin) | 600 | Cr2Sn1Cl10 | 24.252 | 31 | −132.97526 | −0.048 | 0.0487 |
| VASP | r2scan+rvv10 (spin) | 600 | Cr2Sn1Cl10 | 24.072 | 31 | −132.92311 | 0.070 | 0.0722 |
| VASP | r2scan+rvv10 (spin) | 600 | Cr2Sn1Cl10 | 23.680 | 31 | −132.97008 | 0.120 | 0.0599 |
| VASP | r2scan+rvv10 (spin) | 600 | Cr2Sn1Cl10 | 24.129 | 31 | −132.64947 | 0.583 | 0.3163 |
| VASP | r2scan+rvv10 (spin) | 600 | Cr2Sn1Cl10 | 25.354 | 31 | −132.76661 | 0.077 | 0.0971 |
| VASP | r2scan+rvv10 (spin) | 600 | Cr2Sn1Cl10 | 23.721 | 31 | −132.95345 | 0.146 | 0.1003 |
| VASP | r2scan+rvv10 (spin) | 600 | Cr2Sn1Cl10 | 23.933 | 31 | −132.95568 | 0.078 | 0.0742 |
| VASP | r2scan+rvv10 (spin) | 600 | Cr2Sn1Cl10 | 24.211 | 31 | −132.63009 | 0.598 | 0.2129 |
| VASP | r2scan+rvv10 (spin) | 600 | Cr2Sn1Cl10 | 25.505 | 31 | −132.76189 | 0.062 | 0.0745 |
| VASP | r2scan+rvv10 (spin) | 600 | Cr2Sn1Cl10 | 23.639 | 31 | −132.96514 | 0.139 | 0.0792 |
| VASP | r2scan+rvv10 (spin) | 600 | Cr2Sn1Cl10 | 23.680 | 31 | −132.95849 | 0.141 | 0.0681 |
| VASP | r2scan+rvv10 (spin) | 600 | Cr2Sn1Cl10 | 24.211 | 31 | −132.60696 | 0.622 | 0.2819 |
| VASP | r2scan+rvv10 (spin) | 600 | Cr2Sn1Cl10 | 25.570 | 31 | −132.75578 | 0.059 | 0.0440 |
| VASP | r2scan+rvv10 (spin) | 600 | Cr2Sn1Cl10 | 23.844 | 31 | −132.82135 | 0.320 | 0.2193 |
| VASP | r2scan+rvv10 (spin) | 600 | Cr2Sn1Cl10 | 24.615 | 31 | −132.86168 | 0.051 | 0.0908 |
| VASP | r2scan+rvv10 (spin) | 600 | Cr2Sn1Cl10 | 23.762 | 31 | −132.87587 | 0.256 | 0.1098 |
| VASP | r2scan+rvv10 (spin) | 600 | Cr2Sn1Cl10 | 24.309 | 31 | −132.89434 | 0.068 | 0.0859 |
| VASP | r2scan+rvv10 (spin) | 600 | Cr2Sn1Cl10 | 23.925 | 31 | −132.80667 | 0.381 | 0.1579 |
| VASP | r2scan+rvv10 (spin) | 600 | Cr2Sn1Cl10 | 24.742 | 31 | −132.85186 | 0.074 | 0.0601 |
| VASP | r2scan+rvv10 (spin) | 600 | Cr2Sn1Cl10 | 23.884 | 31 | −132.86158 | 0.278 | 0.1365 |
| VASP | r2scan+rvv10 (spin) | 600 | Cr2Sn1Cl10 | 24.489 | 31 | −132.88403 | 0.067 | 0.0620 |
| VASP | r2scan+rvv10 (spin) | 600 | Cr2Sn1Cl10 | 24.088 | 31 | −132.68883 | 0.515 | 0.1791 |
| VASP | r2scan+rvv10 (spin) | 600 | Cr2Sn1Cl10 | 25.236 | 31 | −132.78872 | 0.058 | 0.0354 |
| VASP | r2scan+rvv10 (spin) | 600 | Cr2Sn1Cl10 | 23.844 | 31 | −132.86533 | 0.274 | 0.1379 |
| VASP | r2scan+rvv10 (spin) | 600 | Cr2Sn1Cl10 | 24.444 | 31 | −132.88760 | 0.065 | 0.0680 |
| VASP | r2scan+rvv10 (spin) | 600 | Cr2Sn1Cl10 | 23.803 | 31 | −132.87531 | 0.258 | 0.1224 |
| VASP | r2scan+rvv10 (spin) | 600 | Cr2Sn1Cl10 | 24.374 | 31 | −132.89574 | 0.064 | 0.0672 |
| VASP | r2scan+rvv10 (spin) | 600 | Cr2Sn1Cl10 | 23.884 | 31 | −132.79025 | 0.341 | 0.3203 |
| VASP | r2scan+rvv10 (spin) | 600 | Cr2Sn1Cl10 | 24.689 | 31 | −132.83525 | 0.057 | 0.1446 |
| VASP | r2scan+rvv10 (spin) | 600 | Cr2Sn1Cl10 | 23.721 | 31 | −132.91932 | 0.201 | 0.0977 |
| VASP | r2scan+rvv10 (spin) | 600 | Cr2Sn1Cl10 | 24.097 | 31 | −132.92733 | 0.073 | 0.0787 |
| VASP | r2scan+rvv10 (spin) | 600 | Cr2Sn1Cl10 | 23.925 | 31 | −132.79439 | 0.372 | 0.1943 |
| VASP | r2scan+rvv10 (spin) | 600 | Cr2Sn1Cl10 | 24.778 | 31 | −132.84432 | 0.057 | 0.0702 |
| VASP | r2scan+rvv10 (spin) | 600 | Cr2Sn1Cl10 | 23.762 | 31 | −132.92374 | 0.183 | 0.0960 |
| VASP | r2scan+rvv10 (spin) | 600 | Cr2Sn1Cl10 | 24.064 | 31 | −132.92876 | 0.083 | 0.0675 |
| VASP | r2scan+rvv10 (spin) | 600 | Cr2Sn1Cl10 | 23.803 | 31 | −132.85211 | 0.303 | 0.1746 |
| VASP | r2scan+rvv10 (spin) | 600 | Cr2Sn1Cl10 | 24.431 | 31 | −132.87732 | 0.078 | 0.0952 |
| VASP | r2scan+rvv10 (spin) | 600 | Cr2Sn1Cl10 | 23.884 | 31 | −132.84495 | 0.302 | 0.1441 |
| VASP | r2scan+rvv10 (spin) | 600 | Cr2Sn1Cl10 | 24.566 | 31 | −132.87557 | 0.062 | 0.0717 |
| VASP | r2scan+rvv10 (spin) | 600 | Cr2Sn1Cl10 | 23.966 | 31 | −132.76060 | 0.408 | 0.2043 |
| VASP | r2scan+rvv10 (spin) | 600 | Cr2Sn1Cl10 | 24.913 | 31 | −132.82444 | 0.054 | 0.0908 |
| VASP | r2scan+rvv10 (spin) | 600 | Cr2Sn1Cl10 | 23.966 | 31 | −132.75063 | 0.423 | 0.2064 |
| VASP | r2scan+rvv10 (spin) | 600 | Cr2Sn1Cl10 | 24.958 | 31 | −132.82162 | 0.051 | 0.0702 |
| VASP | r2scan+rvv10 (spin) | 600 | Cr2Sn1Cl10 | 23.639 | 31 | −132.98633 | 0.107 | 0.0670 |
| VASP | r2scan+rvv10 (spin) | 600 | Cr2Sn1Cl10 | 23.488 | 31 | −132.97539 | 0.166 | 0.0945 |
| VASP | r2scan+rvv10 (spin) | 600 | Cr2Sn1Cl10 | 24.088 | 31 | −132.92111 | 0.084 | 0.0787 |
| VASP | r2scan+rvv10 (spin) | 600 | Cr2Sn1Cl10 | 25.734 | 31 | −132.74932 | 0.038 | 0.0775 |
